# The chain-binding calculation for S1: Zr2Si3Se9O

Its self-consistent runs
| Program | Functional | Cutoff (eV) | Cell | Å³/atom | k-points | Energy (eV) | Pressure (GPa) | Largest force (eV/Å) |
| --- | --- | --- | --- | --- | --- | --- | --- | --- |
| VASP | r2scan+rvv10 | 600 | Zr2Si3O1Se9 | 65.762 | 8 | −224.04915 | −0.168 | 0.1215 |
| VASP | r2scan+rvv10 | 600 | Zr2Si3O1Se9 | 65.762 | 8 | −224.05727 | −0.120 | 0.0033 |
| VASP | r2scan+rvv10 | 600 | Zr2Si3O1Se9 | 65.236 | 8 | −224.06348 | 0.019 | 0.0081 |
| VASP | r2scan+rvv10 | 600 | Zr2Si3O1Se9 | 65.616 | 8 | −224.06122 | −0.082 | 0.0029 |
| VASP | r2scan+rvv10 | 600 | Zr2Si3O1Se9 | 87.364 | 8 | −224.04131 | −0.059 | 0.0090 |
| VASP | r2scan+rvv10 | 600 | Zr2Si3O1Se9 | 136.506 | 8 | −224.03108 | −0.037 | 0.0071 |
| VASP | r2scan+rvv10 | 600 | Zr2Si3O1Se9 | 65.268 | 8 | −224.01691 | −0.043 | 0.2830 |
| VASP | r2scan+rvv10 | 600 | Zr2Si3O1Se9 | 65.268 | 8 | −224.05782 | −0.122 | 0.0104 |
| VASP | r2scan+rvv10 | 600 | Zr2Si3O1Se9 | 64.746 | 8 | −224.06415 | 0.017 | 0.0082 |
| VASP | r2scan+rvv10 | 600 | Zr2Si3O1Se9 | 65.122 | 8 | −224.06171 | −0.085 | 0.0034 |
| VASP | r2scan+rvv10 | 600 | Zr2Si3O1Se9 | 86.810 | 8 | −224.04139 | −0.062 | 0.0067 |
| VASP | r2scan+rvv10 | 600 | Zr2Si3O1Se9 | 135.641 | 8 | −224.03114 | −0.038 | 0.0081 |
| VASP | r2scan+rvv10 | 600 | Zr2Si3O1Se9 | 64.953 | 8 | −224.04676 | −0.053 | 0.1422 |
| VASP | r2scan+rvv10 | 600 | Zr2Si3O1Se9 | 64.953 | 8 | −224.05831 | −0.123 | 0.0123 |
| VASP | r2scan+rvv10 | 600 | Zr2Si3O1Se9 | 64.433 | 8 | −224.06459 | 0.019 | 0.0080 |
| VASP | r2scan+rvv10 | 600 | Zr2Si3O1Se9 | 64.806 | 8 | −224.06222 | −0.084 | 0.0060 |
| VASP | r2scan+rvv10 | 600 | Zr2Si3O1Se9 | 86.434 | 8 | −224.04183 | −0.060 | 0.0075 |
| VASP | r2scan+rvv10 | 600 | Zr2Si3O1Se9 | 135.054 | 8 | −224.03146 | −0.037 | 0.0100 |
